# A search for the first reaction for S3: Sm4Au3Br11

Its self-consistent runs, the preliminary ones and those for corrections included. Energies and band edges depend on the cutoff and k-points, and different programs and functionals share no zero
| Program | Functional | Cutoff (eV) | Cell | Å³/atom | k-points | Energy (eV) | Pressure (GPa) | Largest force (eV/Å) |
| --- | --- | --- | --- | --- | --- | --- | --- | --- |
| VASP | r2scan+rvv10 (spin, 4f in the core) | 500 | Sm2Br6 | 30.246 | 10 | −154.46553 |  | 0.8828 |
| VASP | r2scan+rvv10 (4f in the core) | 600 | Sm2Br6 | 29.302 | 6 | −154.70060 | 0.059 | 0.0165 |
| VASP | r2scan+rvv10 (4f in the core) | 600 | Sm2Br6 | 29.302 | 28 | −154.70686 | 0.064 | 0.0144 |
| VASP | r2scan+rvv10 (spin) | 500 | Si10O16 | 19.037 | 7 | −242.55733 |  | 0.3786 |
| VASP | r2scan+rvv10 | 600 | Si10O16 | 17.504 | 6 | −242.94727 | 0.052 | 0.3348 |
| VASP | r2scan+rvv10 | 600 | Si10O16 | 17.294 | 7 | −242.96425 | −0.005 | 0.0313 |
| VASP | r2scan+rvv10 | 600 | Si10O16 | 17.294 | 26 | −242.96182 | −0.014 | 0.0317 |
| VASP | r2scan+rvv10 (spin) | 500 | Si12O26 | 24.976 | 4 | −353.94019 |  | 2.5350 |
| VASP | r2scan+rvv10 (spin) | 600 | Si12O26 | 21.111 | 4 | −354.52101 | −0.038 | 0.0206 |
| VASP | r2scan+rvv10 (spin) | 600 | Si12O26 | 21.028 | 4 | −354.51999 | 0.013 | 0.0117 |
| VASP | r2scan+rvv10 | 500 | Si12O26 | 21.028 | 4 | −350.93859 |  | 1.7691 |
| VASP | r2scan+rvv10 (spin) | 500 | Si12O26 | 21.028 | 4 | −354.55580 |  | 0.0167 |
| VASP | r2scan+rvv10 (spin) | 500 | Si12O26 | 21.028 | 4 | −354.55057 |  | 0.0278 |
| VASP | r2scan+rvv10 (spin) | 500 | Si12O26 | 21.028 | 4 | −354.55188 |  | 0.0192 |
| VASP | r2scan+rvv10 (spin) | 500 | Si12O26 | 21.028 | 4 | −354.55323 |  | 0.0206 |
| VASP | r2scan+rvv10 (spin) | 600 | Si12O26 | 21.028 | 13 | −354.52008 | 0.000 | 0.0115 |
| VASP | r2scan+rvv10 (spin) | 500 | Si12O26 | 24.976 | 7 | −353.94163 |  | 2.5230 |
| VASP | r2scan+rvv10 (spin) | 500 | Si12O26 | 24.976 | 7 | −353.94156 |  | 2.5224 |
| VASP | r2scan+rvv10 (spin) | 500 | Si12O26 | 24.976 | 7 | −353.94236 |  | 2.5099 |
| VASP | r2scan+rvv10 (spin) | 500 | Si12O26 | 24.976 | 7 | −353.94170 |  | 2.5090 |
| VASP | r2scan+rvv10 (spin) | 600 | Si12O26 | 21.113 | 4 | −354.51637 | −0.043 | 0.0241 |
| VASP | r2scan+rvv10 (spin) | 600 | Si12O26 | 21.025 | 4 | −354.51543 | 0.018 | 0.0136 |
| VASP | r2scan+rvv10 (spin) | 500 | Si3O6 | 12.652 | 13 | −88.07432 |  | 0.0494 |
| VASP | r2scan+rvv10 | 600 | Si3O6 | 12.206 | 7 | −88.09408 | −0.076 | 0.0245 |
| VASP | r2scan+rvv10 | 600 | Si3O6 | 12.206 | 27 | −88.09413 | −0.070 | 0.0245 |
| VASP | r2scan+rvv10 (spin) | 500 | Si3O6 | 12.651 | 13 | −88.07486 |  | 0.0478 |
| VASP | r2scan+rvv10 | 600 | Si3O6 | 12.202 | 7 | −88.09402 | −0.085 | 0.0251 |
| VASP | r2scan+rvv10 | 600 | Si3O6 | 12.202 | 27 | −88.09407 | −0.088 | 0.0248 |
| VASP | r2scan+rvv10 (spin) | 500 | Si6O12 | 12.727 | 9 | −176.09849 |  | 0.1143 |
| VASP | r2scan+rvv10 | 600 | Si6O12 | 12.127 | 9 | −176.16786 | 0.059 | 0.0090 |
| VASP | r2scan+rvv10 | 600 | Si6O12 | 12.127 | 35 | −176.16779 | 0.036 | 0.0101 |
| VASP | r2scan+rvv10 (spin) | 500 | Au4Si1 | 18.177 | 13 | −206.28492 |  | 0.0510 |
| VASP | r2scan+rvv10 | 600 | Au4Si1 | 17.781 | 18 | −206.40849 | 0.025 | 0.0046 |
| VASP | r2scan+rvv10 (spin) | 500 | Au4Si1 | 17.781 | 36 | −206.39912 |  | 0.0840 |
| VASP | r2scan+rvv10 | 500 | Au4Si1 | 17.781 | 36 | −206.39913 |  | 0.0838 |
| VASP | r2scan+rvv10 | 600 | Au4Si1 | 17.781 | 59 | −206.41932 | 0.236 | 0.0688 |
| VASP | r2scan+rvv10 (spin) | 500 | O4Si4Br8 | 30.754 | 7 | −188.74788 |  | 0.2339 |
| VASP | r2scan+rvv10 | 600 | O4Si4Br8 | 26.072 | 6 | −188.97466 | −0.036 | 0.0223 |
| VASP | r2scan+rvv10 | 600 | O4Si4Br8 | 26.034 | 6 | −188.97437 | 0.001 | 0.0058 |
| VASP | r2scan+rvv10 | 600 | O4Si4Br8 | 26.034 | 31 | −188.97719 | 0.008 | 0.0050 |
| VASP | r2scan+rvv10 (spin, 4f in the core) | 500 | Sm8Si8O28 | 12.181 | 6 | −621.69151 |  | 0.1789 |
| VASP | r2scan+rvv10 (4f in the core) | 600 | Sm8Si8O28 | 11.905 | 5 | −621.83331 | −0.008 | 0.0088 |
| VASP | r2scan+rvv10 (4f in the core) | 600 | Sm8Si8O28 | 11.905 | 18 | −621.83474 | −0.001 | 0.0090 |
